# More states and competing phases in DFT: Ti2Sn3S7O28

DFT here is VASP in r²SCAN+rVV10.

S31, as DFT relaxed it:
P1; a 7.590, b 9.066, c 9.384, α 82.9, β 71.4, γ 70.4
Ti 0.324 0.561 0.582
Ti 0.085 0.163 0.563
Sn 0.485 0.493 0.040
Sn 0.231 0.116 0.035
Sn 0.599 0.982 0.435
S 0.318 0.864 0.745
S 0.628 0.657 0.289
S 0.123 0.469 0.368
S 0.593 0.220 0.679
S 0.018 0.415 0.822
S 0.058 0.866 0.404
S 0.745 0.154 0.106
O 0.567 0.585 0.444
O 0.319 0.702 0.739
O 0.479 0.392 0.683
O 0.283 0.445 0.458
O 0.142 0.843 0.247
O 0.555 0.832 0.314
O 0.312 0.892 0.896
O 0.512 0.635 0.199
O 0.102 0.279 0.720
O 0.482 0.138 0.795
O 0.249 0.394 0.223
O 0.783 0.205 0.696
O 0.835 0.599 0.224
O 0.507 0.875 0.638
O 0.622 0.169 0.526
O 0.327 0.116 0.453
O 0.177 0.757 0.496
O 0.675 0.320 0.155
O 0.766 0.053 0.244
O 0.861 0.840 0.464
O 0.082 0.548 0.737
O 0.106 0.368 0.946
O 0.807 0.466 0.869
O 0.151 0.974 0.701
O 0.027 0.029 0.444
O 0.611 0.126 0.042
O 0.945 0.117 0.003
O 0.008 0.358 0.456
Ti has 6 O at 1.73–2.16 Å; Sn has 4 or 6 O at 1.98–2.48 Å; S has 3 or 4 O at 1.42–1.63 Å.

The relaxation of S31 on the coarser k-mesh, printed by the script:
step   energy/eV  volume/Å³  force/(eV/Å)  pressure/GPa  cycles
   1   -387.4235    574.925         0.397         1.642      12
   2  -387.40246    563.496        0.3884         2.111      15
   3  -387.47812    577.248        0.1983        -0.244      16
   4  -387.47633    576.243        0.1197        -0.308      17
   5  -387.48697    575.598        0.0524         0.061      13
   6  -387.48615     576.04        0.0405         0.017      15
   7  -387.48921    576.515        0.0341        -0.076      14

VASP's OSZICAR for S31, on the final 4×3×3 k-mesh:
       N       E                     dE             d eps       ncg     rms          rms(c)
DAV:   1    -0.387893901561E+03   -0.38789E+03   -0.71404E+00 13480   0.338E+01    0.487E+00
DAV:   2    -0.387536791746E+03    0.35711E+00   -0.14548E+00 13400   0.159E+01    0.290E+00
DAV:   3    -0.387484988093E+03    0.51804E-01   -0.29167E-01 13712   0.700E+00    0.195E+00
DAV:   4    -0.387493220281E+03   -0.82322E-02   -0.11918E-01 13984   0.402E+00    0.593E-01
DAV:   5    -0.387493663225E+03   -0.44294E-03   -0.30384E-02 13920   0.210E+00    0.373E-01
DAV:   6    -0.387494237287E+03   -0.57406E-03   -0.71157E-03 13960   0.847E-01    0.102E-01
DAV:   7    -0.387494314718E+03   -0.77431E-04   -0.14906E-03 13984   0.359E-01    0.876E-02
DAV:   8    -0.387494296107E+03    0.18611E-04   -0.38262E-04 12888   0.193E-01    0.370E-02
DAV:   9    -0.387494254416E+03    0.41691E-04   -0.11484E-04  9000   0.114E-01    0.116E-02
DAV:  10    -0.387494276053E+03   -0.21637E-04   -0.26859E-05  6752   0.764E-02    0.601E-03
DAV:  11    -0.387494261713E+03    0.14341E-04   -0.11501E-05  6272   0.587E-02    0.218E-03
DAV:  12    -0.387494259418E+03    0.22951E-05   -0.73190E-06  6232   0.486E-02
   1 F= -.38749426E+03 E0= -.38749426E+03  d E =-.504602E-61

S32, as DFT relaxed it:
P1; a 4.935, b 9.433, c 12.316, α 103.0, β 96.6, γ 94.2
Ti 0.516 0.465 0.735
Ti 0.118 0.641 0.414
Sn 0.311 0.546 0.144
Sn 0.166 0.188 0.490
Sn 0.787 0.009 0.896
S 0.607 0.829 0.354
S 0.359 0.274 0.926
S 0.047 0.677 0.693
S 0.740 0.147 0.665
S 0.775 0.649 0.003
S 0.585 0.419 0.361
S 0.214 0.044 0.173
O 0.643 0.241 0.945
O 0.144 0.684 0.585
O 0.696 0.975 0.353
O 0.359 0.819 0.412
O 0.986 0.819 0.752
O 0.175 0.138 0.881
O 0.922 0.543 0.056
O 0.495 0.271 0.364
O 0.557 0.124 0.558
O 0.636 0.048 0.731
O 0.875 0.456 0.412
O 0.478 0.626 0.024
O 0.271 0.627 0.764
O 0.816 0.762 0.418
O 0.328 0.374 0.850
O 0.799 0.568 0.666
O 0.275 0.342 0.038
O 0.549 0.739 0.236
O 0.558 0.436 0.243
O 0.017 0.118 0.641
O 0.893 0.796 0.049
O 0.430 0.527 0.431
O 0.767 0.602 0.881
O 0.751 0.302 0.731
O 0.313 0.382 0.614
O 0.090 0.581 0.269
O 0.996 0.130 0.149
O 0.395 0.010 0.089
Ti has 6 O at 1.69–2.16 Å; Sn has 3 to 6 O at 1.97–2.56 Å; S has 2 or 4 O at 1.42–1.52 Å.

The relaxation of S32 on the coarser k-mesh, printed by the script:
step   energy/eV  volume/Å³  force/(eV/Å)  pressure/GPa  cycles
   1  -387.20644    556.561        0.3964         1.507      12
   2  -387.19937    545.498         0.393         2.012      13
   3  -387.26671    553.812        0.2584        -0.309      13
   4  -387.25358    553.006        0.5225        -0.374      15
   5  -387.26005    552.184        0.2101         0.116      13
   6  -387.27046    553.159         0.299         0.144      13
   7  -387.27762     552.06        0.2073        -0.007      13
   8  -387.27942    552.824        0.1259        -0.128      13
   9  -387.28096    552.135        0.0347        -0.058      12

VASP's OSZICAR for S32, on the final 5×3×2 k-mesh:
       N       E                     dE             d eps       ncg     rms          rms(c)
DAV:   1    -0.387427978748E+03   -0.38743E+03   -0.70643E+00 11480   0.337E+01    0.384E+00
DAV:   2    -0.387296576848E+03    0.13140E+00   -0.11203E+00 11384   0.120E+01    0.264E+00
DAV:   3    -0.387274289639E+03    0.22287E-01   -0.22127E-01 11664   0.559E+00    0.197E+00
DAV:   4    -0.387280884867E+03   -0.65952E-02   -0.93853E-02 11776   0.319E+00    0.653E-01
DAV:   5    -0.387282246765E+03   -0.13619E-02   -0.23728E-02 11696   0.173E+00    0.297E-01
DAV:   6    -0.387282512128E+03   -0.26536E-03   -0.54429E-03 11776   0.798E-01    0.145E-01
DAV:   7    -0.387282505295E+03    0.68330E-05   -0.16085E-03 11776   0.429E-01    0.942E-02
DAV:   8    -0.387282506759E+03   -0.14645E-05   -0.56422E-04 11176   0.238E-01    0.280E-02
DAV:   9    -0.387282487780E+03    0.18979E-04   -0.16041E-04  8240   0.157E-01    0.868E-03
DAV:  10    -0.387282496120E+03   -0.83394E-05   -0.49130E-05  6640   0.900E-02
   1 F= -.38728250E+03 E0= -.38728250E+03  d E =-.403685E-11

S33, as DFT relaxed it:
P1; a 4.992, b 9.270, c 12.269, α 76.3, β 89.3, γ 83.6
Ti 0.541 0.459 0.265
Ti 0.581 0.545 0.850
Sn 0.799 0.160 0.503
Sn 0.358 0.008 0.100
Sn 0.871 0.639 0.587
S 0.334 0.830 0.641
S 0.839 0.281 0.068
S 0.987 0.672 0.310
S 0.287 0.141 0.329
S 0.298 0.658 0.001
S 0.398 0.402 0.650
S 0.812 0.030 0.825
O 0.750 0.371 0.955
O 0.843 0.676 0.418
O 0.261 0.973 0.663
O 0.604 0.827 0.585
O 0.053 0.818 0.255
O 0.708 0.144 0.092
O 0.216 0.544 0.944
O 0.495 0.255 0.638
O 0.404 0.121 0.443
O 0.429 0.032 0.274
O 0.112 0.438 0.607
O 0.128 0.797 0.976
O 0.789 0.621 0.241
O 0.143 0.794 0.559
O 0.774 0.373 0.150
O 0.229 0.560 0.339
O 0.132 0.240 0.066
O 0.335 0.708 0.743
O 0.410 0.409 0.768
O 0.000 0.122 0.338
O 0.582 0.677 0.951
O 0.545 0.520 0.577
O 0.332 0.596 0.122
O 0.317 0.296 0.263
O 0.696 0.370 0.389
O 0.838 0.587 0.754
O 0.999 0.130 0.841
O 0.574 0.023 0.893
Ti has 6 O at 1.70–2.14 Å; Sn has 3 to 6 O at 2.00–2.48 Å; S has 2 or 4 O at 1.42–1.55 Å.

The relaxation of S33 on the coarser k-mesh, printed by the script:
step   energy/eV  volume/Å³  force/(eV/Å)  pressure/GPa  cycles
   1  -387.19118    556.512        0.3952         1.491      12
   2  -387.18523    545.451        0.4052         1.936      13
   3   -387.2523    552.838        0.1484        -0.089      13
   4  -387.24275    552.457        0.1667        -0.251      13
   5  -387.25528    552.186        0.1061        -0.001      13
   6  -387.25693    550.962        0.1207         0.021      13
   7  -387.25859    550.501        0.1142        -0.052      12
   8  -387.25963    549.832        0.1084        -0.045      12
   9  -387.26016    549.142        0.0812        -0.031      12
  10  -387.26029    549.311         0.041        -0.076      12
  11   -387.2563    546.872        0.1982        -0.069      13
  12  -387.26021    548.022        0.0383        -0.001      13

VASP's OSZICAR for S33, on the final 5×3×2 k-mesh:
       N       E                     dE             d eps       ncg     rms          rms(c)
DAV:   1    -0.387411533035E+03   -0.38741E+03   -0.70128E+00 11488   0.329E+01    0.389E+00
DAV:   2    -0.387279497654E+03    0.13204E+00   -0.10836E+00 11216   0.119E+01    0.266E+00
DAV:   3    -0.387253898172E+03    0.25599E-01   -0.22446E-01 11648   0.575E+00    0.198E+00
DAV:   4    -0.387261641581E+03   -0.77434E-02   -0.95184E-02 11776   0.314E+00    0.710E-01
DAV:   5    -0.387263378455E+03   -0.17369E-02   -0.21750E-02 11704   0.161E+00    0.318E-01
DAV:   6    -0.387263609610E+03   -0.23116E-03   -0.48216E-03 11776   0.779E-01    0.154E-01
DAV:   7    -0.387263641890E+03   -0.32279E-04   -0.14286E-03 11776   0.404E-01    0.926E-02
DAV:   8    -0.387263651482E+03   -0.95918E-05   -0.48102E-04 10696   0.232E-01    0.307E-02
DAV:   9    -0.387263625825E+03    0.25656E-04   -0.13305E-04  8488   0.133E-01    0.959E-03
DAV:  10    -0.387263637355E+03   -0.11529E-04   -0.29661E-05  6016   0.758E-02
   1 F= -.38726364E+03 E0= -.38726364E+03  d E =-.152797E-54

S34, as DFT relaxed it:
P1; a 7.569, b 9.042, c 9.155, α 83.9, β 72.6, γ 70.2
Ti 0.325 0.546 0.577
Ti 0.583 0.969 0.418
Sn 0.073 0.147 0.562
Sn 0.456 0.489 0.023
Sn 0.234 0.104 0.049
S 0.324 0.852 0.740
S 0.631 0.631 0.287
S 0.117 0.461 0.363
S 0.597 0.199 0.679
S 0.031 0.399 0.828
S 0.052 0.841 0.391
S 0.779 0.170 0.138
O 0.520 0.597 0.196
O 0.333 0.687 0.733
O 0.627 0.132 0.531
O 0.282 0.424 0.454
O 0.141 0.953 0.704
O 0.549 0.806 0.315
O 0.324 0.883 0.892
O 0.837 0.582 0.220
O 0.999 0.352 0.445
O 0.482 0.369 0.679
O 0.238 0.392 0.211
O 0.791 0.192 0.695
O 0.574 0.560 0.444
O 0.498 0.873 0.624
O 0.503 0.120 0.809
O 0.348 0.093 0.432
O 0.175 0.736 0.489
O 0.617 0.246 0.068
O 0.810 0.271 0.232
O 0.141 0.806 0.232
O 0.090 0.532 0.740
O 0.127 0.353 0.951
O 0.821 0.444 0.879
O 0.121 0.258 0.723
O 0.856 0.826 0.452
O 0.727 0.034 0.230
O 0.960 0.097 0.014
O 0.037 0.007 0.417
Ti has 6 O at 1.73–2.13 Å; Sn has 4 or 6 O at 1.98–2.59 Å; S has 3 or 4 O at 1.42–1.63 Å.

The relaxation of S34 on the coarser k-mesh, printed by the script:
step   energy/eV  volume/Å³  force/(eV/Å)  pressure/GPa  cycles
   1  -387.48781    561.477        0.3624         1.707      14
   2  -387.46237    550.319        0.3748         2.228      14
   3   -387.5374    565.485        0.1159        -0.375      15
   4  -387.53314    562.192         0.139        -0.274      19
   5  -387.54643    562.326        0.0538         0.102      13
   6  -387.54668    562.611        0.0309        -0.013      13

VASP's OSZICAR for S34, on the final 4×3×3 k-mesh:
       N       E                     dE             d eps       ncg     rms          rms(c)
DAV:   1    -0.387921297347E+03   -0.38792E+03   -0.70722E+00 13464   0.333E+01    0.475E+00
DAV:   2    -0.387584421901E+03    0.33688E+00   -0.13948E+00 13368   0.153E+01    0.285E+00
DAV:   3    -0.387536868055E+03    0.47554E-01   -0.27488E-01 13720   0.668E+00    0.194E+00
DAV:   4    -0.387545360174E+03   -0.84921E-02   -0.11420E-01 13984   0.363E+00    0.591E-01
DAV:   5    -0.387546044588E+03   -0.68441E-03   -0.26912E-02 13904   0.198E+00    0.361E-01
DAV:   6    -0.387546657834E+03   -0.61325E-03   -0.63540E-03 13968   0.834E-01    0.108E-01
DAV:   7    -0.387546748457E+03   -0.90623E-04   -0.14587E-03 13984   0.375E-01    0.871E-02
DAV:   8    -0.387546760691E+03   -0.12234E-04   -0.35094E-04 12664   0.202E-01    0.397E-02
DAV:   9    -0.387546729107E+03    0.31583E-04   -0.13958E-04  9848   0.122E-01    0.115E-02
DAV:  10    -0.387546753362E+03   -0.24254E-04   -0.29060E-05  6896   0.800E-02    0.487E-03
DAV:  11    -0.387546740589E+03    0.12773E-04   -0.10064E-05  6248   0.554E-02    0.226E-03
DAV:  12    -0.387546738832E+03    0.17569E-05   -0.64519E-06  6232   0.469E-02
   1 F= -.38754674E+03 E0= -.38754674E+03  d E =-.231171E-50

S35, as DFT relaxed it:
P1; a 7.615, b 8.932, c 9.234, α 83.9, β 71.8, γ 69.5
Ti 0.071 0.172 0.561
Ti 0.580 0.994 0.429
Sn 0.316 0.571 0.586
Sn 0.460 0.511 0.028
Sn 0.239 0.131 0.051
S 0.311 0.881 0.745
S 0.637 0.645 0.294
S 0.128 0.477 0.368
S 0.590 0.219 0.689
S 0.015 0.426 0.831
S 0.044 0.878 0.394
S 0.766 0.113 0.078
O 0.585 0.574 0.454
O 0.316 0.711 0.748
O 0.469 0.394 0.706
O 0.299 0.426 0.445
O 0.172 0.776 0.486
O 0.571 0.822 0.319
O 0.302 0.915 0.898
O 0.511 0.618 0.214
O 0.093 0.289 0.721
O 0.501 0.132 0.814
O 0.237 0.413 0.210
O 0.786 0.210 0.692
O 0.841 0.579 0.221
O 0.493 0.889 0.632
O 0.602 0.166 0.540
O 0.326 0.105 0.454
O 0.017 0.047 0.429
O 0.697 0.084 0.250
O 0.803 0.972 0.997
O 0.850 0.857 0.456
O 0.057 0.567 0.740
O 0.126 0.379 0.942
O 0.805 0.473 0.895
O 0.137 0.984 0.703
O 0.129 0.849 0.234
O 0.603 0.251 0.049
O 0.936 0.165 0.055
O 0.014 0.360 0.445
Ti has 6 O at 1.79–2.07 Å; Sn has 4 or 6 O at 2.00–2.46 Å; S has 3 or 4 O at 1.42–1.58 Å.

The relaxation of S35 on the coarser k-mesh, printed by the script:
step   energy/eV  volume/Å³  force/(eV/Å)  pressure/GPa  cycles
   1   -387.4953    557.206        0.3521         1.729      12
   2  -387.46933    546.132        0.3671         2.287      14
   3  -387.53821    560.249        0.0904        -0.265      14
   4  -387.53478    558.607        0.0806        -0.225      14
   5  -387.54287    558.838        0.0457         0.039      13
   6  -387.54254    559.018        0.0229        -0.032      14

VASP's OSZICAR for S35, on the final 4×3×3 k-mesh:
       N       E                     dE             d eps       ncg     rms          rms(c)
DAV:   1    -0.387998582616E+03   -0.38800E+03   -0.70453E+00 13616   0.353E+01    0.504E+00
DAV:   2    -0.387596849550E+03    0.40173E+00   -0.15375E+00 13256   0.176E+01    0.305E+00
DAV:   3    -0.387535672082E+03    0.61177E-01   -0.33411E-01 13776   0.672E+00    0.200E+00
DAV:   4    -0.387542895571E+03   -0.72235E-02   -0.11270E-01 13984   0.320E+00    0.756E-01
DAV:   5    -0.387545042579E+03   -0.21470E-02   -0.24916E-02 13840   0.195E+00    0.415E-01
DAV:   6    -0.387545375163E+03   -0.33258E-03   -0.69325E-03 13984   0.103E+00    0.937E-02
DAV:   7    -0.387545493776E+03   -0.11861E-03   -0.16255E-03 13984   0.369E-01    0.963E-02
DAV:   8    -0.387545501994E+03   -0.82183E-05   -0.40604E-04 13000   0.211E-01    0.593E-02
DAV:   9    -0.387545433951E+03    0.68044E-04   -0.18385E-04 10560   0.128E-01    0.150E-02
DAV:  10    -0.387545442018E+03   -0.80674E-05   -0.30872E-05  7120   0.804E-02
   1 F= -.38754544E+03 E0= -.38754544E+03  d E =-.465136E-11

S36, as DFT relaxed it:
P1; a 8.178, b 8.927, c 9.248, α 97.5, β 116.0, γ 107.0
Ti 0.802 0.056 0.807
Ti 0.290 0.619 0.046
Sn 0.759 0.667 0.526
Sn 0.796 0.202 0.327
Sn 0.519 0.333 0.704
S 0.530 0.919 0.974
S 0.929 0.739 0.930
S 0.107 0.330 0.183
S 0.061 0.067 0.612
S 0.485 0.914 0.402
S 0.091 0.521 0.652
S 0.615 0.439 0.133
O 0.431 0.467 0.093
O 0.784 0.573 0.275
O 0.124 0.481 0.814
O 0.238 0.510 0.613
O 0.708 0.202 0.777
O 0.474 0.778 0.278
O 0.618 0.898 0.568
O 0.300 0.905 0.381
O 0.582 0.280 0.180
O 0.633 0.413 0.983
O 0.883 0.395 0.524
O 0.071 0.680 0.661
O 0.937 0.895 0.512
O 0.292 0.346 0.316
O 0.122 0.471 0.110
O 0.039 0.163 0.487
O 0.962 0.334 0.238
O 0.270 0.099 0.711
O 0.460 0.738 0.974
O 0.595 0.076 0.391
O 0.144 0.752 0.007
O 0.717 0.998 0.153
O 0.015 0.175 0.043
O 0.887 0.776 0.060
O 0.917 0.855 0.826
O 0.990 0.127 0.721
O 0.618 0.914 0.860
O 0.808 0.572 0.808
Ti has 6 O at 1.69–2.25 Å; Sn has 4 or 6 O at 1.99–2.56 Å; S has 3 or 4 O at 1.41–1.55 Å.

The relaxation of S36 on the coarser k-mesh, printed by the script:
step   energy/eV  volume/Å³  force/(eV/Å)  pressure/GPa  cycles
   1  -387.42625    550.358        0.3868         1.718      13
   2  -387.40302     561.43        0.3645         0.828      13
   3  -387.47102    554.204        0.1894        -0.311      16
   4  -387.47329    553.672        0.0957        -0.252      14
   5  -387.48075    553.748         0.088         0.106      15
   6  -387.48229    553.522        0.0369         0.055      14

VASP's OSZICAR for S36, on the final 4×3×3 k-mesh:
       N       E                     dE             d eps       ncg     rms          rms(c)
DAV:   1    -0.387467364194E+03   -0.38747E+03   -0.73484E+00 13256   0.310E+01    0.333E+00
DAV:   2    -0.387490549404E+03   -0.23185E-01   -0.10690E+00 13976   0.995E+00    0.261E+00
DAV:   3    -0.387474894808E+03    0.15655E-01   -0.17290E-01 13904   0.466E+00    0.204E+00
DAV:   4    -0.387481674422E+03   -0.67796E-02   -0.79960E-02 13976   0.326E+00    0.553E-01
DAV:   5    -0.387482726591E+03   -0.10522E-02   -0.17491E-02 13976   0.121E+00    0.282E-01
DAV:   6    -0.387482958646E+03   -0.23206E-03   -0.39343E-03 13984   0.612E-01    0.106E-01
DAV:   7    -0.387482984012E+03   -0.25365E-04   -0.87450E-04 13968   0.304E-01    0.717E-02
DAV:   8    -0.387482924812E+03    0.59200E-04   -0.26956E-04 12080   0.169E-01    0.147E-02
DAV:   9    -0.387482914931E+03    0.98805E-05   -0.72856E-05  8592   0.988E-02
   1 F= -.38748291E+03 E0= -.38748291E+03  d E =-.210329E-22

S37, as DFT relaxed it:
P1; a 4.960, b 9.604, c 12.139, α 101.5, β 94.8, γ 99.1
Ti 0.516 0.475 0.742
Ti 0.397 0.558 0.146
Sn 0.122 0.209 0.491
Sn 0.682 0.024 0.898
Sn 0.169 0.629 0.415
S 0.684 0.824 0.354
S 0.222 0.289 0.932
S 0.091 0.682 0.695
S 0.596 0.152 0.660
S 0.909 0.650 0.001
S 0.611 0.408 0.352
S 0.209 0.021 0.161
O 0.295 0.393 0.860
O 0.216 0.689 0.586
O 0.818 0.969 0.363
O 0.424 0.821 0.411
O 0.038 0.821 0.747
O 0.345 0.159 0.901
O 0.739 0.567 0.068
O 0.520 0.255 0.334
O 0.294 0.115 0.632
O 0.694 0.046 0.717
O 0.898 0.444 0.415
O 0.898 0.802 0.026
O 0.310 0.641 0.768
O 0.849 0.741 0.417
O 0.922 0.246 0.923
O 0.838 0.569 0.666
O 0.315 0.360 0.053
O 0.619 0.749 0.234
O 0.625 0.462 0.248
O 0.719 0.156 0.554
O 0.203 0.631 0.032
O 0.445 0.491 0.430
O 0.828 0.583 0.881
O 0.680 0.299 0.736
O 0.296 0.397 0.625
O 0.166 0.572 0.247
O 0.021 0.107 0.125
O 0.438 0.003 0.097
Ti has 6 O at 1.68–2.16 Å; Sn has 3 or 6 O at 2.00–2.27 Å; S has 2 or 4 O at 1.42–1.53 Å.

The relaxation of S37 on the coarser k-mesh, printed by the script:
step   energy/eV  volume/Å³  force/(eV/Å)  pressure/GPa  cycles
   1  -387.12531    560.601        0.3934         1.491      13
   2  -387.11869    549.455        0.3854         1.915      13
   3  -387.13997    557.328        1.0682         0.123      13
   4  -387.10121    559.403        1.2358        -1.191      14
   5  -387.14297    556.706        0.6736        -0.633      15
   6  -387.18175    555.818         0.561        -0.228      15
   7  -387.18272    557.934        0.1421         0.142      14
   8  -387.19073    557.416        0.1156         0.101      13
   9  -387.19159    556.594        0.1131          -0.1      12
  10  -387.19243    556.983        0.0447        -0.082      14
  11  -387.19236    556.482        0.0471        -0.019      13
  12  -387.19245    555.415        0.0261         0.014      13

VASP's OSZICAR for S37, on the final 5×3×2 k-mesh:
       N       E                     dE             d eps       ncg     rms          rms(c)
DAV:   1    -0.387174924001E+03   -0.38717E+03   -0.72141E+00 11448   0.313E+01    0.312E+00
DAV:   2    -0.387178628382E+03   -0.37044E-02   -0.88442E-01 11776   0.860E+00    0.233E+00
DAV:   3    -0.387188258531E+03   -0.96301E-02   -0.18691E-01 11776   0.421E+00    0.150E+00
DAV:   4    -0.387195847835E+03   -0.75893E-02   -0.48813E-02 11776   0.280E+00    0.556E-01
DAV:   5    -0.387195097779E+03    0.75006E-03   -0.13710E-02 11744   0.144E+00    0.210E-01
DAV:   6    -0.387195289859E+03   -0.19208E-03   -0.37072E-03 11776   0.685E-01    0.137E-01
DAV:   7    -0.387195343542E+03   -0.53684E-04   -0.11326E-03 11776   0.337E-01    0.893E-02
DAV:   8    -0.387195334204E+03    0.93385E-05   -0.37230E-04  9704   0.205E-01    0.182E-02
DAV:   9    -0.387195344051E+03   -0.98470E-05   -0.11387E-04  8248   0.127E-01
   1 F= -.38719534E+03 E0= -.38719534E+03  d E =-.992057E-21

S38, as DFT relaxed it:
P1; a 4.929, b 9.907, c 12.250, α 105.9, β 99.2, γ 93.2
Ti 0.909 0.459 0.746
Ti 0.108 0.626 0.421
Sn 0.301 0.552 0.151
Sn 0.999 0.199 0.473
Sn 0.925 0.952 0.762
S 0.604 0.814 0.383
S 0.173 0.286 0.929
S 0.397 0.662 0.707
S 0.597 0.152 0.655
S 0.764 0.651 0.015
S 0.563 0.407 0.355
S 0.204 0.995 0.079
O 0.441 0.244 0.955
O 0.223 0.672 0.600
O 0.695 0.956 0.390
O 0.354 0.803 0.434
O 0.543 0.800 0.774
O 0.953 0.166 0.884
O 0.613 0.545 0.060
O 0.488 0.266 0.358
O 0.400 0.142 0.550
O 0.512 0.049 0.713
O 0.860 0.451 0.407
O 0.641 0.780 0.030
O 0.594 0.556 0.676
O 0.817 0.749 0.448
O 0.158 0.373 0.847
O 0.208 0.621 0.779
O 0.083 0.376 0.038
O 0.553 0.729 0.259
O 0.515 0.419 0.235
O 0.869 0.115 0.623
O 0.059 0.682 0.083
O 0.413 0.511 0.429
O 0.779 0.575 0.896
O 0.625 0.298 0.733
O 0.001 0.380 0.618
O 0.066 0.581 0.273
O 0.016 0.084 0.134
O 0.121 0.925 0.956
Ti has 6 O at 1.69–2.11 Å; Sn has 3 to 6 O at 2.00–2.65 Å; S has 2 or 4 O at 1.42–1.53 Å.

The relaxation of S38 on the coarser k-mesh, printed by the script:
step   energy/eV  volume/Å³  force/(eV/Å)  pressure/GPa  cycles
   1  -387.10652    566.398        0.4008         1.467      11
   2  -387.08979    555.141        0.4048         1.988      13
   3  -387.16106    565.848         0.615        -0.219      13
   4  -387.14782    565.586        0.2363        -0.517      14
   5  -387.16798    564.849        0.3165           0.1      13
   6  -387.17042    565.299        0.1638             0      13
   7  -387.17278    564.981        0.2006        -0.073      12
   8  -387.17284    564.687        0.0169        -0.045      13

VASP's OSZICAR for S38, on the final 5×3×2 k-mesh:
       N       E                     dE             d eps       ncg     rms          rms(c)
DAV:   1    -0.387406599533E+03   -0.38741E+03   -0.69598E+00 11528   0.339E+01    0.423E+00
DAV:   2    -0.387208406276E+03    0.19819E+00   -0.12125E+00 11088   0.134E+01    0.282E+00
DAV:   3    -0.387165773200E+03    0.42633E-01   -0.25179E-01 11568   0.634E+00    0.198E+00
DAV:   4    -0.387173161448E+03   -0.73882E-02   -0.11042E-01 11776   0.316E+00    0.745E-01
DAV:   5    -0.387175122608E+03   -0.19612E-02   -0.24527E-02 11720   0.180E+00    0.332E-01
DAV:   6    -0.387175369175E+03   -0.24657E-03   -0.56803E-03 11776   0.849E-01    0.146E-01
DAV:   7    -0.387175375357E+03   -0.61820E-05   -0.17205E-03 11776   0.463E-01    0.953E-02
DAV:   8    -0.387175380195E+03   -0.48381E-05   -0.54335E-04 11288   0.236E-01    0.388E-02
DAV:   9    -0.387175348228E+03    0.31967E-04   -0.15759E-04  8592   0.159E-01    0.119E-02
DAV:  10    -0.387175363079E+03   -0.14851E-04   -0.48909E-05  6848   0.875E-02    0.443E-03
DAV:  11    -0.387175359289E+03    0.37899E-05   -0.10286E-05  5248   0.669E-02
   1 F= -.38717536E+03 E0= -.38717536E+03  d E =-.673337E-53

S40, as DFT relaxed it:
P1; a 7.571, b 8.963, c 9.250, α 83.1, β 71.9, γ 70.0
Ti 0.320 0.577 0.582
Ti 0.081 0.183 0.558
Sn 0.469 0.511 0.017
Sn 0.239 0.129 0.040
Sn 0.597 0.996 0.420
S 0.319 0.882 0.741
S 0.630 0.658 0.287
S 0.122 0.490 0.362
S 0.592 0.232 0.681
S 0.020 0.433 0.826
S 0.055 0.884 0.394
S 0.767 0.115 0.068
O 0.568 0.597 0.448
O 0.317 0.718 0.737
O 0.470 0.405 0.689
O 0.282 0.458 0.455
O 0.175 0.774 0.488
O 0.555 0.837 0.300
O 0.317 0.910 0.893
O 0.517 0.619 0.202
O 0.096 0.299 0.719
O 0.494 0.145 0.802
O 0.248 0.415 0.214
O 0.784 0.223 0.691
O 0.838 0.597 0.223
O 0.506 0.891 0.630
O 0.613 0.181 0.528
O 0.321 0.129 0.445
O 0.018 0.049 0.436
O 0.732 0.107 0.241
O 0.769 0.974 0.012
O 0.861 0.854 0.450
O 0.074 0.570 0.737
O 0.126 0.383 0.942
O 0.809 0.483 0.888
O 0.147 0.993 0.700
O 0.142 0.861 0.234
O 0.605 0.256 0.041
O 0.952 0.152 0.009
O 0.005 0.379 0.448
Ti has 6 O at 1.73–2.12 Å; Sn has 4 or 6 O at 1.97–2.46 Å; S has 3 or 4 O at 1.42–1.63 Å.

The relaxation of S40 on the coarser k-mesh, printed by the script:
step   energy/eV  volume/Å³  force/(eV/Å)  pressure/GPa  cycles
   1  -387.38404    558.849        0.3764         1.675      12
   2  -387.35889    547.742        0.3711         2.261      15
   3  -387.43859    560.726        0.1242        -0.184      16
   4  -387.43426    560.799         0.099        -0.284      14
   5  -387.44436    560.497        0.0648         0.006      13
   6  -387.44455    560.425        0.0238        -0.055      12

VASP's OSZICAR for S40, on the final 4×3×3 k-mesh:
       N       E                     dE             d eps       ncg     rms          rms(c)
DAV:   1    -0.387850848474E+03   -0.38785E+03   -0.71261E+00 13360   0.343E+01    0.489E+00
DAV:   2    -0.387486022907E+03    0.36483E+00   -0.14626E+00 13376   0.162E+01    0.289E+00
DAV:   3    -0.387437312931E+03    0.48710E-01   -0.30880E-01 13832   0.698E+00    0.195E+00
DAV:   4    -0.387445860473E+03   -0.85475E-02   -0.11615E-01 13984   0.392E+00    0.586E-01
DAV:   5    -0.387446200033E+03   -0.33956E-03   -0.29226E-02 13944   0.206E+00    0.367E-01
DAV:   6    -0.387446648727E+03   -0.44869E-03   -0.68585E-03 13984   0.842E-01    0.103E-01
DAV:   7    -0.387446710018E+03   -0.61291E-04   -0.14604E-03 13984   0.363E-01    0.857E-02
DAV:   8    -0.387446694558E+03    0.15461E-04   -0.37602E-04 13392   0.196E-01    0.391E-02
DAV:   9    -0.387446637717E+03    0.56841E-04   -0.11438E-04  9016   0.114E-01    0.131E-02
DAV:  10    -0.387446664352E+03   -0.26635E-04   -0.30616E-05  6904   0.769E-02    0.612E-03
DAV:  11    -0.387446654678E+03    0.96743E-05   -0.10744E-05  6224   0.553E-02
   1 F= -.38744665E+03 E0= -.38744665E+03  d E =-.189494E-31

S41, as DFT relaxed it:
P1; a 4.823, b 9.852, c 12.567, α 71.9, β 81.1, γ 76.1
Ti 0.548 0.525 0.785
Ti 0.116 0.445 0.179
Sn 0.267 0.901 0.472
Sn 0.557 0.990 0.884
Sn 0.476 0.441 0.538
S 0.479 0.202 0.390
S 0.215 0.723 0.946
S 0.007 0.274 0.692
S 0.763 0.830 0.669
S 0.529 0.315 0.979
S 0.945 0.629 0.376
S 0.131 0.023 0.170
O 0.003 0.859 0.911
O 0.864 0.312 0.586
O 0.750 0.113 0.365
O 0.524 0.327 0.425
O 0.969 0.136 0.766
O 0.493 0.756 0.951
O 0.699 0.431 0.949
O 0.913 0.784 0.336
O 0.055 0.859 0.650
O 0.566 0.935 0.720
O 0.653 0.592 0.409
O 0.691 0.168 0.011
O 0.911 0.395 0.743
O 0.299 0.117 0.481
O 0.242 0.642 0.861
O 0.319 0.269 0.655
O 0.118 0.634 0.057
O 0.310 0.269 0.291
O 0.106 0.553 0.295
O 0.671 0.837 0.560
O 0.289 0.338 0.065
O 0.091 0.570 0.485
O 0.396 0.346 0.869
O 0.770 0.679 0.745
O 0.425 0.546 0.655
O 0.787 0.430 0.191
O 0.353 0.999 0.243
O 0.215 0.953 0.082
Ti has 5 or 6 O at 1.61–2.15 Å, not counting any longer bonds; Sn has 3 or 6 O at 2.00–2.28 Å; S has 2 or 4 O at 1.43–1.53 Å.

The relaxation of S41 on the coarser k-mesh, printed by the script:
step   energy/eV  volume/Å³  force/(eV/Å)  pressure/GPa  cycles
   1  -386.96137    553.577        0.4311         1.383      12
   2  -386.95618    542.574        0.4334         1.965      13
   3  -387.01352    549.604        0.3158        -0.217      14
   4  -387.00836    548.242        0.1983        -0.295      14
   5  -387.01775    548.927        0.1744          0.02      13
   6  -387.01789     549.16         0.198         0.034      13
   7  -387.02137    549.063        0.0749        -0.048      13
   8  -387.02085    548.865        0.0307        -0.083      13

VASP's OSZICAR for S41, on the final 5×3×2 k-mesh:
       N       E                     dE             d eps       ncg     rms          rms(c)
DAV:   1    -0.386997741089E+03   -0.38700E+03   -0.72730E+00 11336   0.299E+01    0.320E+00
DAV:   2    -0.387010912039E+03   -0.13171E-01   -0.92312E-01 11712   0.943E+00    0.251E+00
DAV:   3    -0.387010229466E+03    0.68257E-03   -0.16389E-01 11712   0.438E+00    0.192E+00
DAV:   4    -0.387016737519E+03   -0.65081E-02   -0.72507E-02 11768   0.306E+00    0.600E-01
DAV:   5    -0.387017280385E+03   -0.54287E-03   -0.18449E-02 11696   0.144E+00    0.309E-01
DAV:   6    -0.387017158851E+03    0.12153E-03   -0.40323E-03 11760   0.704E-01    0.164E-01
DAV:   7    -0.387017190693E+03   -0.31842E-04   -0.12484E-03 11752   0.344E-01    0.856E-02
DAV:   8    -0.387017201515E+03   -0.10822E-04   -0.36975E-04 10000   0.195E-01    0.255E-02
DAV:   9    -0.387017178738E+03    0.22776E-04   -0.12326E-04  8192   0.111E-01    0.105E-02
DAV:  10    -0.387017190410E+03   -0.11672E-04   -0.30695E-05  6104   0.727E-02
   1 F= -.38701719E+03 E0= -.38701719E+03  d E =-.722899E-38

S42, as DFT relaxed it:
P1; a 8.285, b 8.792, c 9.169, α 98.9, β 115.0, γ 105.6
Ti 0.809 0.050 0.803
Ti 0.297 0.619 0.043
Sn 0.050 0.724 0.365
Sn 0.812 0.213 0.333
Sn 0.545 0.345 0.705
S 0.540 0.924 0.978
S 0.948 0.745 0.953
S 0.108 0.338 0.182
S 0.071 0.064 0.599
S 0.516 0.922 0.412
S 0.096 0.536 0.653
S 0.593 0.426 0.124
O 0.402 0.438 0.067
O 0.736 0.576 0.262
O 0.128 0.489 0.813
O 0.234 0.511 0.606
O 0.722 0.203 0.773
O 0.478 0.781 0.275
O 0.627 0.888 0.570
O 0.344 0.943 0.397
O 0.584 0.277 0.187
O 0.631 0.399 0.982
O 0.891 0.414 0.525
O 0.091 0.700 0.672
O 0.951 0.893 0.483
O 0.284 0.349 0.316
O 0.127 0.483 0.115
O 0.052 0.175 0.487
O 0.962 0.349 0.238
O 0.273 0.093 0.695
O 0.469 0.740 0.976
O 0.638 0.081 0.412
O 0.156 0.758 0.021
O 0.726 0.001 0.153
O 0.016 0.181 0.041
O 0.918 0.776 0.100
O 0.932 0.871 0.869
O 0.993 0.108 0.711
O 0.618 0.916 0.857
O 0.824 0.579 0.834
Ti has 6 O at 1.70–2.13 Å; Sn has 3 to 6 O at 2.01–2.53 Å; S has 3 or 4 O at 1.42–1.56 Å.

The relaxation of S42 on the coarser k-mesh, printed by the script:
step   energy/eV  volume/Å³  force/(eV/Å)  pressure/GPa  cycles
   1  -387.34839    552.786          0.42         1.671      11
   2  -387.32297    563.902        0.3971         0.781      14
   3   -387.3996    554.526        0.2454        -0.244      16
   4  -387.40272    555.866         0.143         -0.18      15
   5     -387.41    555.633        0.1246         0.067      13
   6  -387.41094    554.423        0.0837         0.015      13
   7   -387.4129    554.723        0.0343        -0.089      13

VASP's OSZICAR for S42, on the final 4×3×3 k-mesh:
       N       E                     dE             d eps       ncg     rms          rms(c)
DAV:   1    -0.387378349088E+03   -0.38738E+03   -0.73533E+00 13264   0.307E+01    0.318E+00
DAV:   2    -0.387403797891E+03   -0.25449E-01   -0.97299E-01 13928   0.855E+00    0.247E+00
DAV:   3    -0.387405840391E+03   -0.20425E-02   -0.16189E-01 13976   0.440E+00    0.187E+00
DAV:   4    -0.387412157601E+03   -0.63172E-02   -0.66462E-02 13976   0.316E+00    0.528E-01
DAV:   5    -0.387412689266E+03   -0.53167E-03   -0.16467E-02 13984   0.121E+00    0.267E-01
DAV:   6    -0.387412970073E+03   -0.28081E-03   -0.39783E-03 13984   0.655E-01    0.104E-01
DAV:   7    -0.387413008477E+03   -0.38404E-04   -0.97188E-04 13984   0.306E-01    0.729E-02
DAV:   8    -0.387412978134E+03    0.30344E-04   -0.27843E-04 12048   0.174E-01    0.162E-02
DAV:   9    -0.387412963245E+03    0.14889E-04   -0.75405E-05  8504   0.102E-01    0.553E-03
DAV:  10    -0.387412972146E+03   -0.89008E-05   -0.18174E-05  6616   0.664E-02
   1 F= -.38741297E+03 E0= -.38741297E+03  d E =-.231945E-12

S43, as DFT relaxed it:
P1; a 4.810, b 9.609, c 12.716, α 103.4, β 100.2, γ 100.9
Ti 0.922 0.475 0.782
Ti 0.354 0.556 0.174
Sn 0.855 0.085 0.470
Sn 0.528 0.015 0.897
Sn 0.037 0.563 0.536
S 0.247 0.801 0.389
S 0.186 0.286 0.944
S 0.659 0.724 0.691
S 0.531 0.152 0.673
S 0.065 0.686 0.973
S 0.396 0.375 0.377
S 0.877 0.012 0.179
O 0.469 0.249 0.959
O 0.779 0.698 0.588
O 0.058 0.901 0.375
O 0.082 0.677 0.422
O 0.818 0.861 0.770
O 0.954 0.151 0.899
O 0.815 0.555 0.937
O 0.286 0.218 0.343
O 0.392 0.053 0.730
O 0.806 0.121 0.651
O 0.724 0.412 0.406
O 0.991 0.826 0.000
O 0.642 0.594 0.734
O 0.520 0.875 0.472
O 0.172 0.375 0.862
O 0.353 0.733 0.651
O 0.148 0.373 0.051
O 0.312 0.737 0.282
O 0.292 0.446 0.292
O 0.333 0.144 0.568
O 0.289 0.673 0.064
O 0.317 0.441 0.484
O 0.193 0.667 0.870
O 0.595 0.307 0.747
O 0.013 0.455 0.652
O 0.696 0.567 0.183
O 0.641 0.004 0.235
O 0.855 0.097 0.098
Ti has 5 or 6 O at 1.61–2.13 Å, not counting any longer bonds; Sn has 4 or 6 O at 1.99–2.61 Å; S has 2 or 4 O at 1.43–1.53 Å.

The relaxation of S43 on the coarser k-mesh, printed by the script:
step   energy/eV  volume/Å³  force/(eV/Å)  pressure/GPa  cycles
   1    -387.011    550.044        0.4537         1.367      12
   2  -387.00616    539.112        0.4536         2.001      13
   3  -387.04804    546.529         0.579        -0.279      15
   4   -387.0495    544.682        0.2866        -0.706      13
   5  -387.05813    546.499        0.2897         0.008      14
   6  -387.06445    547.701        0.2336         0.333      14
   7  -387.07399    546.481        0.0732        -0.058      13
   8  -387.07433    546.675        0.1283        -0.165      12
   9  -387.07598    546.339        0.0185        -0.038      12

VASP's OSZICAR for S43, on the final 5×3×2 k-mesh:
       N       E                     dE             d eps       ncg     rms          rms(c)
DAV:   1    -0.387051964135E+03   -0.38705E+03   -0.72624E+00 11344   0.303E+01    0.319E+00
DAV:   2    -0.387066949298E+03   -0.14985E-01   -0.92598E-01 11736   0.929E+00    0.251E+00
DAV:   3    -0.387066534380E+03    0.41492E-03   -0.16374E-01 11776   0.443E+00    0.191E+00
DAV:   4    -0.387072063954E+03   -0.55296E-02   -0.66837E-02 11776   0.312E+00    0.613E-01
DAV:   5    -0.387072338120E+03   -0.27417E-03   -0.17737E-02 11680   0.141E+00    0.303E-01
DAV:   6    -0.387072106409E+03    0.23171E-03   -0.37886E-03 11728   0.696E-01    0.163E-01
DAV:   7    -0.387072036660E+03    0.69750E-04   -0.11544E-03 11752   0.328E-01    0.843E-02
DAV:   8    -0.387072030181E+03    0.64790E-05   -0.34409E-04 10128   0.199E-01    0.252E-02
DAV:   9    -0.387071984646E+03    0.45534E-04   -0.11592E-04  8416   0.101E-01    0.929E-03
DAV:  10    -0.387071998846E+03   -0.14199E-04   -0.20236E-05  5704   0.697E-02    0.299E-03
DAV:  11    -0.387071991716E+03    0.71299E-05   -0.76643E-06  5248   0.459E-02
   1 F= -.38707199E+03 E0= -.38707199E+03  d E =-.306865E-35
